# Phonons of S248 in DFT: BaZn3Au5

Calculated with VASP (r²SCAN+rVV10) and phonopy.

## The displacements

| Run | Atom | Displacement (Å) | Energy above the undisplaced cell (meV) | Restoring force over displacement (eV/Å²) | Electronic steps |
| --- | --- | --- | --- | --- | --- |
| 1 | Zn 1 | 0.0127 0.0155 0.0001 | 1.54 | 5.170 | 14 |
| 2 | Zn 1 | 0.0016 −0.0110 0.0166 | 1.68 | 7.732 | 14 |
| 3 | Zn 1 | 0.0164 −0.0115 −0.0000 | 1.96 | 4.200 | 15 |
| 4 | Zn 4 | 0.0127 0.0155 0.0001 | 0.51 | 5.632 | 15 |
| 5 | Zn 4 | 0.0016 −0.0110 0.0166 | 1.42 | 5.268 | 14 |
| 6 | Zn 4 | 0.0164 −0.0115 −0.0000 | 1.47 | 6.540 | 14 |
| 7 | Zn 7 | 0.0127 0.0155 0.0001 | 0.51 | 3.475 | 14 |
| 8 | Zn 7 | 0.0016 −0.0110 0.0166 | 2.19 | 6.951 | 14 |
| 9 | Zn 7 | 0.0164 −0.0115 −0.0000 | 1.24 | 5.727 | 15 |
| 10 | Zn 10 | 0.0127 0.0155 0.0001 | 1.20 | 5.150 | 14 |
| 11 | Zn 10 | 0.0016 −0.0110 0.0166 | 1.19 | 5.811 | 16 |
| 12 | Zn 10 | 0.0164 −0.0115 −0.0000 | 1.38 | 5.832 | 14 |
| 13 | Zn 13 | 0.0127 0.0155 0.0001 | 0.31 | 3.796 | 14 |
| 14 | Zn 13 | 0.0016 −0.0110 0.0166 | 0.71 | 4.895 | 14 |
| 15 | Zn 13 | 0.0164 −0.0115 −0.0000 | 1.35 | 6.279 | 16 |
| 16 | Zn 16 | 0.0127 0.0155 0.0001 | 1.17 | 5.181 | 15 |
| 17 | Zn 16 | 0.0016 −0.0110 0.0166 | 1.03 | 5.313 | 14 |
| 18 | Zn 16 | 0.0164 −0.0115 −0.0000 | 0.99 | 6.915 | 15 |
| 19 | Ba 19 | 0.0127 0.0155 0.0001 | 0.30 | 2.697 | 15 |
| 20 | Ba 19 | 0.0016 −0.0110 0.0166 | 0.67 | 2.941 | 14 |
| 21 | Ba 19 | 0.0164 −0.0115 −0.0000 | 0.66 | 3.470 | 15 |
| 22 | Ba 22 | 0.0127 0.0155 0.0001 | 0.52 | 2.660 | 14 |
| 23 | Ba 22 | 0.0016 −0.0110 0.0166 | 0.88 | 3.548 | 15 |
| 24 | Ba 22 | 0.0164 −0.0115 −0.0000 | 0.61 | 4.051 | 14 |
| 25 | Au 25 | 0.0127 0.0155 0.0001 | 2.05 | 11.010 | 13 |
| 26 | Au 25 | 0.0016 −0.0110 0.0166 | 0.83 | 4.340 | 14 |
| 27 | Au 25 | 0.0164 −0.0115 −0.0000 | 0.86 | 4.063 | 18 |
| 28 | Au 28 | 0.0127 0.0155 0.0001 | 1.06 | 6.703 | 14 |
| 29 | Au 28 | 0.0016 −0.0110 0.0166 | 2.53 | 7.313 | 14 |
| 30 | Au 28 | 0.0164 −0.0115 −0.0000 | 0.86 | 6.022 | 14 |
| 31 | Au 31 | 0.0127 0.0155 0.0001 | 1.70 | 5.525 | 14 |
| 32 | Au 31 | 0.0016 −0.0110 0.0166 | 0.57 | 7.049 | 16 |
| 33 | Au 31 | 0.0164 −0.0115 −0.0000 | 1.05 | 7.275 | 15 |
| 34 | Au 34 | 0.0127 0.0155 0.0001 | 1.20 | 6.459 | 15 |
| 35 | Au 34 | 0.0016 −0.0110 0.0166 | 2.06 | 8.449 | 15 |
| 36 | Au 34 | 0.0164 −0.0115 −0.0000 | 0.69 | 5.930 | 14 |
| 37 | Au 37 | 0.0127 0.0155 0.0001 | 2.53 | 11.476 | 16 |
| 38 | Au 37 | 0.0016 −0.0110 0.0166 | 0.37 | 5.006 | 15 |
| 39 | Au 37 | 0.0164 −0.0115 −0.0000 | 0.64 | 4.722 | 15 |
| 40 | Au 40 | 0.0127 0.0155 0.0001 | 1.64 | 6.034 | 14 |
| 41 | Au 40 | 0.0016 −0.0110 0.0166 | 1.63 | 9.117 | 14 |
| 42 | Au 40 | 0.0164 −0.0115 −0.0000 | 1.09 | 5.388 | 14 |
| 43 | Au 43 | 0.0127 0.0155 0.0001 | 0.77 | 4.197 | 15 |
| 44 | Au 43 | 0.0016 −0.0110 0.0166 | 1.51 | 9.125 | 16 |
| 45 | Au 43 | 0.0164 −0.0115 −0.0000 | 0.85 | 6.122 | 14 |
| 46 | Au 46 | 0.0127 0.0155 0.0001 | 1.17 | 5.800 | 14 |
| 47 | Au 46 | 0.0016 −0.0110 0.0166 | 0.62 | 6.840 | 14 |
| 48 | Au 46 | 0.0164 −0.0115 −0.0000 | 1.77 | 6.204 | 15 |
| 49 | Au 49 | 0.0127 0.0155 0.0001 | 1.63 | 6.214 | 14 |
| 50 | Au 49 | 0.0016 −0.0110 0.0166 | −0.22 | 2.432 | 14 |
| 51 | Au 49 | 0.0164 −0.0115 −0.0000 | 1.17 | 4.960 | 16 |
| 52 | Au 52 | 0.0127 0.0155 0.0001 | 0.56 | 4.741 | 15 |
| 53 | Au 52 | 0.0016 −0.0110 0.0166 | 0.95 | 2.271 | 15 |
| 54 | Au 52 | 0.0164 −0.0115 −0.0000 | 1.38 | 6.478 | 14 |
| 55 | Zn 1 | −0.0127 −0.0155 −0.0001 | 0.68 | 6.211 | 14 |
| 56 | Zn 1 | −0.0016 0.0110 −0.0166 | 1.41 | 7.897 | 15 |
| 57 | Zn 1 | −0.0164 0.0115 0.0000 | −0.28 | 4.000 | 16 |
| 58 | Zn 4 | −0.0127 −0.0155 −0.0001 | 1.66 | 5.632 | 16 |
| 59 | Zn 4 | −0.0016 0.0110 −0.0166 | 0.63 | 5.256 | 13 |
| 60 | Zn 4 | −0.0164 0.0115 0.0000 | 1.12 | 6.307 | 14 |
| 61 | Zn 7 | −0.0127 −0.0155 −0.0001 | 0.98 | 3.811 | 15 |
| 62 | Zn 7 | −0.0016 0.0110 −0.0166 | 0.50 | 6.645 | 16 |
| 63 | Zn 7 | −0.0164 0.0115 0.0000 | 1.02 | 6.009 | 14 |
| 64 | Zn 10 | −0.0127 −0.0155 −0.0001 | 0.82 | 5.473 | 16 |
| 65 | Zn 10 | −0.0016 0.0110 −0.0166 | 1.07 | 5.713 | 15 |
| 66 | Zn 10 | −0.0164 0.0115 0.0000 | 1.00 | 6.113 | 14 |
| 67 | Zn 13 | −0.0127 −0.0155 −0.0001 | 1.08 | 3.697 | 14 |
| 68 | Zn 13 | −0.0016 0.0110 −0.0166 | 1.22 | 4.921 | 16 |
| 69 | Zn 13 | −0.0164 0.0115 0.0000 | 1.14 | 6.226 | 15 |
| 70 | Zn 16 | −0.0127 −0.0155 −0.0001 | 0.89 | 5.011 | 13 |
| 71 | Zn 16 | −0.0016 0.0110 −0.0166 | 1.04 | 5.009 | 13 |
| 72 | Zn 16 | −0.0164 0.0115 0.0000 | 1.85 | 7.138 | 15 |
| 73 | Ba 19 | −0.0127 −0.0155 −0.0001 | 0.79 | 2.707 | 15 |
| 74 | Ba 19 | −0.0016 0.0110 −0.0166 | 0.51 | 2.936 | 14 |
| 75 | Ba 19 | −0.0164 0.0115 0.0000 | 0.72 | 3.427 | 15 |
| 76 | Ba 22 | −0.0127 −0.0155 −0.0001 | 0.54 | 2.661 | 16 |
| 77 | Ba 22 | −0.0016 0.0110 −0.0166 | 0.54 | 3.525 | 14 |
| 78 | Ba 22 | −0.0164 0.0115 0.0000 | 1.00 | 4.031 | 16 |
| 79 | Au 25 | −0.0127 −0.0155 −0.0001 | 2.34 | 11.010 | 14 |
| 80 | Au 25 | −0.0016 0.0110 −0.0166 | 0.86 | 4.217 | 14 |
| 81 | Au 25 | −0.0164 0.0115 0.0000 | 0.73 | 4.006 | 14 |
| 82 | Au 28 | −0.0127 −0.0155 −0.0001 | 1.62 | 6.718 | 17 |
| 83 | Au 28 | −0.0016 0.0110 −0.0166 | 0.37 | 7.247 | 14 |
| 84 | Au 28 | −0.0164 0.0115 0.0000 | 1.49 | 5.711 | 15 |
| 85 | Au 31 | −0.0127 −0.0155 −0.0001 | 0.54 | 5.670 | 14 |
| 86 | Au 31 | −0.0016 0.0110 −0.0166 | 2.28 | 7.254 | 16 |
| 87 | Au 31 | −0.0164 0.0115 0.0000 | 1.91 | 7.537 | 14 |
| 88 | Au 34 | −0.0127 −0.0155 −0.0001 | 1.28 | 6.062 | 14 |
| 89 | Au 34 | −0.0016 0.0110 −0.0166 | 1.29 | 8.506 | 14 |
| 90 | Au 34 | −0.0164 0.0115 0.0000 | 1.70 | 6.060 | 16 |
| 91 | Au 37 | −0.0127 −0.0155 −0.0001 | 2.03 | 11.384 | 15 |
| 92 | Au 37 | −0.0016 0.0110 −0.0166 | 1.61 | 5.043 | 15 |
| 93 | Au 37 | −0.0164 0.0115 0.0000 | 1.27 | 5.150 | 13 |
| 94 | Au 40 | −0.0127 −0.0155 −0.0001 | 0.83 | 6.250 | 14 |
| 95 | Au 40 | −0.0016 0.0110 −0.0166 | 1.95 | 9.054 | 16 |
| 96 | Au 40 | −0.0164 0.0115 0.0000 | 1.08 | 5.539 | 15 |
| 97 | Au 43 | −0.0127 −0.0155 −0.0001 | 0.92 | 4.298 | 14 |
| 98 | Au 43 | −0.0016 0.0110 −0.0166 | 2.13 | 9.080 | 14 |
| 99 | Au 43 | −0.0164 0.0115 0.0000 | 1.51 | 5.842 | 14 |
| 100 | Au 46 | −0.0127 −0.0155 −0.0001 | 1.21 | 6.107 | 14 |
| 101 | Au 46 | −0.0016 0.0110 −0.0166 | 2.12 | 6.931 | 14 |
| 102 | Au 46 | −0.0164 0.0115 0.0000 | 0.71 | 6.404 | 16 |
| 103 | Au 49 | −0.0127 −0.0155 −0.0001 | 0.71 | 5.826 | 16 |
| 104 | Au 49 | −0.0016 0.0110 −0.0166 | 1.19 | 2.424 | 14 |
| 105 | Au 49 | −0.0164 0.0115 0.0000 | 0.81 | 4.969 | 17 |
| 106 | Au 52 | −0.0127 −0.0155 −0.0001 | 1.36 | 4.920 | 14 |
| 107 | Au 52 | −0.0016 0.0110 −0.0166 | −0.06 | 2.257 | 14 |
| 108 | Au 52 | −0.0164 0.0115 0.0000 | 1.23 | 6.492 | 15 |

## The run that the report quotes

```
DAV:  10    -0.182268368776E+04   -0.83768E-04   -0.78792E-04 20784   0.285E-01    0.756E-02
DAV:  11    -0.182268368396E+04    0.38021E-05   -0.16654E-04 21944   0.154E-01    0.822E-02
DAV:  12    -0.182268369690E+04   -0.12943E-04   -0.42628E-05 13928   0.530E-02    0.497E-02
DAV:  13    -0.182268369398E+04    0.29262E-05   -0.17357E-05 11544   0.586E-02    0.239E-02
DAV:  14    -0.182268369619E+04   -0.22102E-05   -0.14355E-05 11864   0.551E-02    0.862E-03
DAV:  15    -0.182268369784E+04   -0.16502E-05   -0.82074E-06 10840   0.166E-02    0.810E-03
DAV:  16    -0.182268369769E+04    0.14709E-06   -0.76181E-07  7952   0.814E-03
   1 F= -.18226837E+04 E0= -.18226449E+04  d E =-.775248E-01
```

```
  FREE ENERGIE OF THE ION-ELECTRON SYSTEM (eV)
  ---------------------------------------------------
  free  energy   TOTEN  =     -1822.68369769 eV

  energy  without entropy=    -1822.60617290  energy(sigma->0) =    -1822.64493530
 POSITION                                       TOTAL-FORCE (eV/Angst)
 -----------------------------------------------------------------------------------
     14.95045     -1.89674      3.56034        -0.053949      0.019575      0.007146
      3.88019     -1.81013      3.53664        -0.050428      0.017454      0.005302
      9.41532     -1.85343      3.54849        -0.051156      0.017772      0.005218
     11.01050     -6.92203      0.92861         0.012219      0.036046     -0.003366
      5.91272      0.47634      0.97048         0.000442      0.098213      0.031908
     11.44785      0.43304      0.98233         0.011913      0.034823     -0.002549
     10.42164     -6.75548      8.04976         0.002390      0.013422     -0.041671
     15.95676     -6.79879      8.06161         0.002735      0.014239     -0.041278
      4.88651     -6.71218      8.03791         0.002254      0.013593     -0.041702
      7.63952     -6.87646      7.92957        -0.015481     -0.005227     -0.008958
     13.17465     -6.91976      7.94142        -0.015869     -0.005040     -0.009230
      8.07687      0.47861      7.98330        -0.015611     -0.004570     -0.009225
     13.43664     -3.05436      5.71033         0.009269      0.021016      0.031629
      2.36639     -2.96776      5.68662         0.009459      0.021933      0.030722
      7.90151     -3.01106      5.69847         0.009271      0.020482      0.030882
     14.51873     -4.49997      3.86518         0.022954     -0.035714     -0.030181
      3.44848     -4.41336      3.84147         0.011290     -0.024844     -0.011061
      8.98360     -4.45666      3.85333         0.010032     -0.024339     -0.011487
      2.97356      2.90610      0.15270         0.017431      0.008473      0.006327
      8.50868      2.86280      0.16455         0.018012      0.009076     -0.007891
      8.07133     -4.49227      0.11082         0.008700      0.011161     -0.000986
      6.26579     -6.75657      4.58947         0.007131     -0.007114     -0.012352
     11.80092     -6.79987      4.60133         0.008280     -0.007088     -0.012158
      6.70314      0.59851      4.64320         0.005017     -0.005167     -0.016254
      4.00533      0.65782      2.83311         0.037957      0.061069     -0.012642
      9.54045      0.61452      2.84496         0.002795      0.011617      0.003884
      9.10310     -6.74055      2.79124         0.001820      0.012567      0.004078
     12.53171     -2.93612      3.26538         0.014434      0.001010     -0.070336
      1.46146     -2.84952      3.24168         0.060808      0.040645     -0.034085
      6.99659     -2.89282      3.25353         0.013891      0.000562     -0.069363
     16.24516     -3.18179      5.43396         0.000625     -0.035097      0.036726
      5.17490     -3.09519      5.41026         0.002225     -0.035915      0.035051
     10.71003     -3.13849      5.42211         0.001688     -0.035882      0.033886
      5.65097      5.34505      1.28720         0.011729      0.047976     -0.054654
      5.21362     -2.01003      1.23347         0.019157     -0.019167     -0.031627
     10.74874     -2.05333      1.24532         0.018974     -0.020613     -0.031906
      5.72960      2.74338      2.03845        -0.094721     -0.234994      0.007823
      5.27960     -4.62718      1.98458         0.003759     -0.019884      0.018923
     10.81473     -4.67048      1.99643         0.002747     -0.019342      0.019179
     14.62778     -5.36678      6.34345        -0.008839     -0.013691      0.000801
      3.55752     -5.28018      6.31975        -0.009010     -0.013338      0.000128
      9.09265     -5.32348      6.33160        -0.008456     -0.014177     -0.000244
     11.96734     -4.60771      7.41630         0.012299     -0.003625      0.010687
     11.52999    -11.96278      7.36257         0.013160     -0.002270      0.011263
      6.43221     -4.56441      7.40444         0.012162     -0.003150      0.012366
     13.56300     -1.10877      1.31543        -0.016414      0.016591      0.059627
      2.49275     -1.02216      1.29172        -0.014435      0.019408      0.057631
      8.02787     -1.06546      1.30358        -0.015557      0.015888      0.058928
     12.14047     -1.65043      7.43170        -0.019280     -0.013855      0.037298
     11.70313     -9.00550      7.37798        -0.019285     -0.014520      0.037416
      6.60535     -1.60712      7.41985        -0.018833     -0.013826      0.035662
      8.95897     -8.16578      6.13210         0.009660      0.016408     -0.022298
      3.86120     -0.76741      6.17398         0.009052      0.015250     -0.020867
      9.39632     -0.81071      6.18583         0.009583      0.016178     -0.022121
 -----------------------------------------------------------------------------------
    total drift:                               -0.017757     -0.017563      0.005774
```

## Frequencies at the wave vectors that the supercell holds, in THz

(0.333, −0.333, −0.333): 0.73 0.88 0.96 1.05 1.15 1.23 1.29 1.34 1.40 1.46 1.51 1.56 1.67 1.71 1.77 1.81 1.87 1.96 2.00 2.10 2.16 2.22 2.26 2.43 2.53 2.61 2.69 2.76 2.86 2.95 3.03 3.08 3.25 3.29 3.44 3.49 3.75 3.86 4.03 4.14 4.21 4.31 4.35 4.52 4.64 4.93 5.18 5.34 5.44 5.63 5.83 5.97 7.01 7.13

Further known sources of error: the cell's limited size.
